# More states and competing phases in DFT: PoPtO3

DFT here is VASP in r²SCAN+rVV10.

S3, as DFT relaxed it:
P21/m; a 10.871, b 6.371, c 13.449, α 90.0, β 113.3, γ 90.0
Po 2e 0.002 0.750 0.206
Po 2e 0.248 0.750 0.925
Po 2e 0.334 0.750 0.541
Po 2e 0.307 0.250 0.117
Po 2e 0.556 0.750 0.258
Po 2e 0.110 0.250 0.401
Pt 2b 0.500 0.000 0.000
Pt 2a 0.000 0.500 0.000
Pt 4f 0.837 0.000 0.336
Pt 4f 0.335 0.499 0.330
O 4f 0.192 0.976 0.019
O 2e 0.622 0.750 0.022
O 2e 0.080 0.250 0.093
O 4f 0.857 0.479 0.195
O 2e 0.351 0.750 0.247
O 2e 0.954 0.750 0.351
O 2e 0.318 0.250 0.414
O 2e 0.719 0.250 0.319
O 4f 0.531 0.012 0.366
O 4f 0.187 0.484 0.524
O 4f 0.139 0.518 0.298
O 4f 0.473 0.987 0.139
Po has 4 to 6 O at 2.12–2.39 Å; Pt has 4 O at 1.99–2.02 Å.

The relaxation of S3 on the coarser k-mesh, printed by the script:
step    energy/eV  volume/Å³  force/(eV/Å)  pressure/GPa  cycles
   1   -1575.2361    870.298        0.5172        -1.311      19
   2  -1575.20336     854.17        1.0814         -0.22      13
   3  -1575.38423    863.621         0.629        -0.642      14
   4  -1575.50383    862.922        0.4436        -0.479      13
   5  -1575.47537    860.754         1.177        -0.107      12
   6  -1575.52211    858.268        0.7971          0.01      12
   7  -1575.49723    855.488        0.6819         0.273      12
   8  -1575.53473     854.25        0.7634         0.226      12
   9  -1575.48289    856.046        0.8679         0.019      14
  10  -1575.31745    857.795        1.2224        -0.073      12
  11  -1575.34478    859.478        1.1768         -0.21      14
  12  -1575.46555    859.773         1.259         -0.27      12
  13  -1575.43617    858.849        1.1829        -0.156      12
  14  -1575.43242    855.927        0.7802         0.097      13
  15   -1575.4738    858.094        0.6861        -0.186      12
  16  -1575.49109    859.799        0.6739        -0.283      12
  17  -1575.48983    857.043        0.7663        -0.063      12
  18  -1575.44338    857.193        1.0403        -0.015      13
  19  -1575.43681    858.772         0.902        -0.202      12
  20  -1575.50609    857.546         0.762        -0.213      12
  21  -1575.46432     858.42        0.8979        -0.125      12
  22  -1575.41783    856.594        1.0477         -0.01      12
  23  -1575.53711    858.131        0.5681        -0.182      12
  24  -1575.56211    856.979        0.4982        -0.164      12
  25  -1575.54366    855.752        0.5445         0.125      12
  26  -1575.57411    854.369        0.4085         0.164      12
  27  -1575.58545     857.08        0.4853        -0.099      12
  28  -1575.59253    856.228        0.3647        -0.026      11
  29  -1575.60464      855.8        0.2181         0.014      11
  30  -1575.60309    855.595        0.2431        -0.012      12
  31  -1575.61385    856.045        0.2251          -0.1      10
  32  -1575.60947    855.054        0.2121         0.098      12
  33  -1575.61687     855.28        0.1202         0.011      11
  34   -1575.6158    855.256        0.1606        -0.003      11
  35  -1575.61794    855.465        0.1056        -0.006      10
  36  -1575.61879    855.434        0.0864        -0.043      10
  37  -1575.61976    855.091        0.0603        -0.017      10
  38  -1575.61873    855.024        0.0729         0.073      12
  39  -1575.61953    855.447        0.0296         0.026      13

VASP's OSZICAR for S3, on the final 4×3×2 k-mesh:
       N       E                     dE             d eps       ncg     rms          rms(c)
DAV:   1     0.202282056413E+05    0.20228E+05   -0.27866E+05 39195   0.455E+03
DAV:   2     0.527717418497E+04   -0.14951E+05   -0.13515E+05 27795   0.170E+03
DAV:   3    -0.419979459928E+03   -0.56972E+04   -0.53473E+04 28140   0.706E+02
DAV:   4    -0.172238354570E+04   -0.13024E+04   -0.12200E+04 38880   0.422E+02
DAV:   5    -0.189575704282E+04   -0.17337E+03   -0.16254E+03 42660   0.176E+02
DAV:   6    -0.191133942821E+04   -0.15582E+02   -0.14467E+02 42405   0.502E+01    0.244E+02
DAV:   7    -0.157022471855E+04    0.34111E+03   -0.17174E+02 37440   0.546E+01    0.193E+02
DAV:   8    -0.157409166508E+04   -0.38669E+01   -0.91385E+01 42090   0.366E+01    0.125E+02
DAV:   9    -0.157495008269E+04   -0.85842E+00   -0.14100E+01 40065   0.141E+01    0.708E+01
DAV:  10    -0.157456017873E+04    0.38990E+00   -0.46976E+00 36825   0.103E+01    0.211E+01
DAV:  11    -0.157561283984E+04   -0.10527E+01   -0.20414E+00 39555   0.685E+00    0.116E+01
DAV:  12    -0.157578241719E+04   -0.16958E+00   -0.10193E+00 41250   0.390E+00    0.230E+00
DAV:  13    -0.157578654674E+04   -0.41295E-02   -0.77358E-02 39810   0.109E+00    0.162E+00
DAV:  14    -0.157578947711E+04   -0.29304E-02   -0.14056E-02 40575   0.373E-01    0.865E-01
DAV:  15    -0.157578964780E+04   -0.17069E-03   -0.54947E-03 40500   0.250E-01    0.325E-01
DAV:  16    -0.157579017284E+04   -0.52504E-03   -0.71645E-04 40860   0.109E-01    0.264E-01
DAV:  17    -0.157579045161E+04   -0.27876E-03   -0.33522E-04 38280   0.604E-02    0.143E-01
DAV:  18    -0.157579049164E+04   -0.40037E-04   -0.35995E-05 18435   0.354E-02    0.112E-01
DAV:  19    -0.157579050604E+04   -0.14402E-04   -0.51905E-05 18885   0.318E-02
   1 F= -.15757905E+04 E0= -.15757905E+04  d E =-.880735E-20  mag=    -0.0075

S4, as DFT relaxed it:
P-1; a 6.070, b 6.346, c 11.316, α 96.9, β 96.1, γ 90.3
Po 2i 0.768 0.076 0.088
Po 2i 0.843 0.740 0.409
Po 2i 0.309 0.593 0.237
Pt 1c 0.000 0.500 0.000
Pt 1e 0.500 0.500 0.000
Pt 2i 0.072 0.167 0.320
Pt 2i 0.570 0.172 0.327
O 2i 0.007 0.817 0.026
O 2i 0.303 0.227 0.215
O 2i 0.494 0.818 0.033
O 2i 0.092 0.485 0.359
O 2i 0.050 0.849 0.288
O 2i 0.155 0.888 0.566
O 2i 0.772 0.443 0.110
O 2i 0.577 0.486 0.353
O 2i 0.561 0.854 0.305
Po has 5 or 6 O at 2.13–2.54 Å; Pt has 4 O at 1.98–2.04 Å.

The relaxation of S4 on the coarser k-mesh, printed by the script:
step   energy/eV  volume/Å³  force/(eV/Å)  pressure/GPa  cycles
   1  -786.47944    439.749        0.4333        -1.041       9
   2   -786.4648    430.985        0.8337         0.263      12
   3  -786.36717    436.222        2.0156         0.602      14
   4  -786.53198    436.536        1.0242        -0.184      12
   5  -786.60583    432.266        0.6574         0.402      11
   6  -786.65393    429.415        0.5577         0.597      11
   7  -786.46926    428.846        1.2965         0.384      14
   8  -786.43671    435.279        1.5019        -0.294      12
   9  -786.55383    429.623        0.9314         0.391      14
  10  -786.53833    437.026        1.0392        -0.765      13
  11  -786.51041    432.902        1.2299        -0.173      15
  12  -786.67401    433.211        0.4402        -0.617      11
  13  -786.61913    434.224        0.7749        -0.394      13
  14  -786.58883     431.61         0.741         0.456      11
  15  -786.63251     429.21        0.8887         0.911      12
  16  -786.66943    431.987        0.6479        -0.226      13
  17  -786.67793    431.225         0.786         0.214      13
  18  -786.66965     430.48         0.628         0.571      13
  19  -786.69728    431.361        0.5351        -0.091      12
  20  -786.70371    431.567        0.5995        -0.276      12
  21  -786.72907    431.468         0.327         0.097      13
  22  -786.72793    430.635        0.4474         0.272      12
  23  -786.74317     431.55         0.139        -0.129      13
  24  -786.73924    430.764        0.2701         0.042      14
  25  -786.74613    431.119        0.0922         0.064      14
  26  -786.74522    430.852        0.1169         0.111      14
  27  -786.74675    431.119        0.0308        -0.003      14
  28  -786.98276    431.119        0.0939        -0.216       9
  29  -786.89345    422.538        0.4934         1.535      12
  30  -786.96979    430.135        0.2896        -0.049      15
  31  -786.90438    431.855        1.1854         0.307      14
  32  -786.93577    433.068        0.6675        -0.088      15
  33  -786.92259    430.191        1.0104         0.381      12
  34  -786.96348    428.887        0.6488         0.288      12
  35  -786.94564    432.582        0.7472        -0.128      14
  36   -786.9559    430.634        0.5911         0.153      12
  37  -786.98609    429.911        0.2696         0.006      14
  38  -786.88655    434.122        1.0754         0.053      15
  39  -786.96429    428.993        0.4071         0.414      11
  40  -786.98303    431.736        0.4126        -0.177      14
  41  -786.99879    430.592        0.2244        -0.027      12
  42  -786.98543    430.508        0.4981         0.172      13
  43  -786.99645    430.042        0.4137         0.034      12
  44  -786.99554    429.893        0.3308         0.114      12
  45  -787.00021    430.156         0.284        -0.051      14
  46  -787.00255    430.399        0.3023         0.038      14
  47  -787.00358    429.375        0.2611         0.188      14
  48   -787.0063    430.259        0.1965        -0.085      33
  49  -786.71203    430.259        0.1837         0.185       8
  50  -786.64662    438.904        0.3822        -1.088      12
  51  -786.66635    431.438        0.5269         0.277      14
  52  -786.60203    429.775        0.9162        -0.003      11
  53  -786.66367    427.531        0.8774         0.399      14
  54   -786.7045     430.27        0.6275         0.071      13
  55  -786.72672     432.65         0.235        -0.366      13
  56  -786.57492    424.862        1.1001         1.296      11
  57  -786.67458    430.171        0.4546         0.069      11
  58  -786.70889    429.062        0.4152          0.35      12
  59  -786.69811     428.61          0.75         0.252      12
  60  -786.64713    430.756        0.8255         0.424      13
  61  -786.71745    429.114        0.4409         0.288      13
  62  -786.71181    429.747        0.4394         0.232      13
  63   -786.7323    430.221        0.3443         0.173      12
  64   -786.7271    429.708         0.399         0.212      12
  65  -786.74369    431.077        0.1729         0.007      14
  66  -786.74201    430.824         0.193         0.004      14
  67  -786.74336    430.945        0.2216        -0.024      13
  68  -786.74168    430.157        0.1644         0.149      14
  69  -786.74522    430.724        0.0918         0.091      14
  70   -786.7443    430.749        0.1216         0.073      13
  71  -786.74638    430.857        0.0708         0.005      14
  72  -786.74403    430.817        0.1835         0.114      14
  73  -786.74691    430.851        0.0312         0.059      15
  74  -786.98336    430.851        0.1245        -0.181       9
  75  -786.90527    422.268        0.3335         1.441      12
  76  -786.94173    430.247        0.3038         -0.19      12
  77  -786.95891    432.247        0.4976         0.077      13
  78  -786.99053     431.46        0.2731        -0.068      11
  79  -786.95139    429.988        0.4907         0.206      11
  80  -786.90237    430.287        0.8408          0.39      14
  81  -786.97545    428.763        0.2823         0.261      11
  82  -786.89154    433.995        1.0333        -0.269      12
  83  -786.96958    429.964        0.5214         0.111      11
  84  -786.99936    429.997        0.2268          0.05      12
  85  -786.99892    429.916        0.2293         0.057      12
  86  -787.00403    431.102        0.1707        -0.046      14
  87  -787.00746    429.903        0.1296         0.078      14
  88  -787.00881     430.06        0.0943             0      14
  89  -787.00991    429.941        0.0621         0.062      14
  90  -787.01044    430.332        0.0601        -0.017      14
  91  -787.01111     429.83        0.0466         0.079      13
  92  -787.01136     429.86        0.0419         0.044      14
  93  -787.01128    430.188        0.0313        -0.022      14

VASP's OSZICAR for S4, on the final 4×4×2 k-mesh:
       N       E                     dE             d eps       ncg     rms          rms(c)
DAV:   1    -0.787078180494E+03   -0.78708E+03   -0.70257E+00 12370   0.166E+01    0.180E+01
DAV:   2    -0.787004003321E+03    0.74177E-01   -0.54783E-01 13420   0.487E+00    0.629E+00
DAV:   3    -0.787010088326E+03   -0.60850E-02   -0.84404E-02 14550   0.163E+00    0.195E+00
DAV:   4    -0.787011277137E+03   -0.11888E-02   -0.97056E-03 14200   0.810E-01    0.494E-01
DAV:   5    -0.787011633064E+03   -0.35593E-03   -0.13638E-03 13960   0.203E-01    0.312E-01
DAV:   6    -0.787011717709E+03   -0.84645E-04   -0.22485E-04 12540   0.102E-01    0.100E-01
DAV:   7    -0.787011709812E+03    0.78969E-05   -0.68866E-05 10610   0.604E-02
   1 F= -.78701171E+03 E0= -.78701171E+03  d E =-.459580E-21

S5, as DFT relaxed it:
P-1; a 6.110, b 6.359, c 7.755, α 81.4, β 79.3, γ 89.5
Po 2i 0.345 0.717 0.139
Po 2i 0.214 0.219 0.605
Pt 2i 0.944 0.754 0.736
Pt 2i 0.559 0.246 0.266
O 2i 0.583 0.947 0.211
O 2i 0.068 0.945 0.223
O 2i 0.345 0.356 0.102
O 2i 0.463 0.451 0.688
O 2i 0.951 0.447 0.703
O 2i 0.228 0.862 0.576
Po has 5 or 6 O at 2.11–2.50 Å; Pt has 4 O at 1.98–2.04 Å.

The relaxation of S5 on the coarser k-mesh, printed by the script:
step   energy/eV  volume/Å³  force/(eV/Å)  pressure/GPa  cycles
   1  -524.50736    296.668        0.4317        -1.135       8
   2  -524.48869    290.754        0.6858        -0.055      11
   3  -524.40936    292.644        1.9474         1.048      14
   4  -524.55609    293.619        0.6741        -0.016      12
   5   -524.5543    292.299          0.59         0.265      13
   6  -524.53725    291.516         1.057         0.424      13
   7  -524.52268    292.337        0.8098         0.101      13
   8  -524.49976    293.647        1.1935        -0.193      14
   9  -524.55011    293.109        0.9065         -0.54      12
  10  -524.61395     292.73        0.3679         0.086      11
  11  -524.48471    292.194        0.9562          0.52      11
  12  -524.57345    293.406        0.7387        -0.132      12
  13  -524.60251    293.922        0.5552        -0.549      11
  14  -524.62519    292.326        0.2644         0.093      13
  15  -524.64246    293.322        0.1893         -0.03      13
  16   -524.6377    292.639        0.3318        -0.017      11
  17  -524.65164    292.822         0.169        -0.149      13
  18  -524.64874    292.239        0.2044         0.172      11
  19  -524.65462    292.552        0.0866         0.096      12
  20  -524.65397    292.937        0.1344        -0.096      14
  21  -524.65529    292.617        0.0271         0.037      14
  22  -524.65515    292.829        0.0471        -0.084      13
  23   -524.6554    292.687        0.0128         0.032      15

VASP's OSZICAR for S5, on the final 4×4×3 k-mesh:
       N       E                     dE             d eps       ncg     rms          rms(c)
DAV:   1    -0.524758728444E+03   -0.52476E+03   -0.51245E+00 10760   0.166E+01    0.148E+01
DAV:   2    -0.524660279322E+03    0.98449E-01   -0.46872E-01 11936   0.543E+00    0.441E+00
DAV:   3    -0.524666394337E+03   -0.61150E-02   -0.64994E-02 12560   0.197E+00    0.163E+00
DAV:   4    -0.524667682832E+03   -0.12885E-02   -0.66664E-03 11800   0.798E-01    0.392E-01
DAV:   5    -0.524667945121E+03   -0.26229E-03   -0.90597E-04 11320   0.195E-01    0.250E-01
DAV:   6    -0.524667984316E+03   -0.39195E-04   -0.14110E-04 11264   0.811E-02    0.124E-01
DAV:   7    -0.524668005401E+03   -0.21085E-04   -0.44610E-05  8304   0.478E-02    0.174E-02
DAV:   8    -0.524668003561E+03    0.18396E-05   -0.59547E-06  4648   0.318E-02
   1 F= -.52466800E+03 E0= -.52466800E+03  d E =-.513107E-16

S8, as DFT relaxed it:
P212121; a 4.164, b 7.788, c 8.476, α 90.0, β 90.0, γ 90.0
Po 4a 0.577 0.770 0.307
Pt 4a 0.988 0.107 0.415
O 4a 0.177 0.868 0.441
O 4a 0.285 0.542 0.271
O 4a 0.260 0.825 0.108
Po has 5 O at 2.15–2.42 Å; Pt has 4 O at 2.00–2.03 Å.

The relaxation of S8 on the coarser k-mesh, printed by the script:
step   energy/eV  volume/Å³  force/(eV/Å)  pressure/GPa  cycles
   1  -525.67965    278.114         0.278        -0.875       9
   2  -525.61876    272.904        0.7136         1.127      13
   3  -525.40377    268.856         1.568         3.398      12
   4  -525.46442    276.602        1.7412         0.135      13
   5  -525.60678    275.682        0.7188         0.127      12
   6  -525.50133    275.203        1.2644          0.57      12
   7  -525.59846    274.184        0.7457         0.439      11
   8  -525.62985    272.824        1.1408         0.699      12
   9  -525.67619    274.638        0.9364         0.005      14
  10   -525.5721    274.438        0.9483         0.496      11
  11  -525.69459    273.268        0.5588         0.699      11
  12  -525.54204    272.833        1.0732         0.846      13
  13  -525.63975    277.282        0.6654        -0.683      13
  14  -525.70463    276.364        0.4994        -0.304      11
  15  -525.72051    275.738        0.4745         -0.26      11
  16  -525.70727    273.771        0.7545         0.326      11
  17  -525.70677    274.906        0.3919         0.186      12
  18  -525.65233    273.863        0.6852         0.606      13
  19  -525.73423    275.213        0.2586        -0.166      12
  20  -525.72975    274.123        0.2452         0.293      12
  21  -525.73965    275.017        0.1282         0.069      12
  22  -525.73562    274.665        0.2017          0.14      11
  23  -525.74214    275.019        0.0537         -0.02      20
  24  -525.74223     274.84        0.0294         0.001      16
  25  -525.74244    274.818        0.0317         0.072      13
  26  -525.74273    274.889        0.0244         0.038      14
  27  -525.74267    274.895        0.0114         0.088      14

VASP's OSZICAR for S8, on the final 6×3×3 k-mesh:
       N       E                     dE             d eps       ncg     rms          rms(c)
DAV:   1    -0.525832626561E+03   -0.52583E+03   -0.48447E+00 11832   0.165E+01    0.134E+01
DAV:   2    -0.525745922926E+03    0.86704E-01   -0.42477E-01 13288   0.534E+00    0.470E+00
DAV:   3    -0.525750568900E+03   -0.46460E-02   -0.51572E-02 13472   0.149E+00    0.199E+00
DAV:   4    -0.525751603949E+03   -0.10350E-02   -0.69598E-03 13376   0.917E-01    0.199E-01
DAV:   5    -0.525751652153E+03   -0.48204E-04   -0.58838E-04 12800   0.199E-01    0.253E-01
DAV:   6    -0.525751667190E+03   -0.15036E-04   -0.95674E-05 12152   0.759E-02    0.883E-02
DAV:   7    -0.525751680536E+03   -0.13347E-04   -0.26922E-05  7664   0.414E-02    0.147E-02
DAV:   8    -0.525751678609E+03    0.19273E-05   -0.66774E-06  4824   0.354E-02
   1 F= -.52575168E+03 E0= -.52575168E+03  d E =-.794368E-28

S9, as DFT relaxed it:
P-1; a 6.205, b 6.347, c 10.626, α 94.0, β 90.8, γ 90.4
Po 2i 0.742 0.112 0.243
Po 2i 0.246 0.258 0.426
Po 2i 0.747 0.549 0.907
Pt 2i 0.994 0.691 0.337
Pt 2i 0.492 0.693 0.340
Pt 1a 0.000 0.000 0.000
Pt 1d 0.500 0.000 0.000
O 2i 0.011 0.380 0.289
O 2i 0.984 0.007 0.367
O 2i 0.252 0.090 0.111
O 2i 0.756 0.380 0.551
O 2i 0.482 0.381 0.297
O 2i 0.501 0.009 0.367
O 2i 0.002 0.691 0.018
O 2i 0.262 0.242 0.772
O 2i 0.460 0.686 0.990
Po has 5 O at 2.12–2.40 Å; Pt has 4 O at 1.99–2.02 Å.

The relaxation of S9 on the coarser k-mesh, printed by the script:
step   energy/eV  volume/Å³  force/(eV/Å)  pressure/GPa  cycles
   1  -786.45065    428.594        0.4702        -1.387       8
   2  -786.46159    420.064        0.6207         0.255      14
   3  -786.52397    415.387        0.3408          1.42      11
   4  -786.62607    414.837        0.3671         1.192      13
   5   -786.6343     417.33        0.5717         0.759      13
   6  -786.65987    417.958        0.7826         0.737      12
   7  -786.60105    418.503        1.0704         0.451      13
   8   -786.5423    417.244         1.159         0.504      13
   9  -786.52567    420.142        1.6362        -0.516      13
  10  -786.64539    418.675         0.932          0.18      14
  11  -786.57597    418.646        1.2875        -0.178      14
  12  -786.58942    418.666        1.2735         0.187      13
  13  -786.66754      413.8        1.0601         0.817      12
  14  -786.74873    419.629        0.5742        -0.747      12
  15  -786.71986    419.973        1.0156        -0.546      14
  16  -786.66255    416.836         1.207         0.748      12
  17  -786.48177    415.709        1.4999         1.474      13
  18   -786.6503    419.909        1.0983         0.008      13
  19  -786.74179    421.783        0.7586        -0.896      13
  20  -786.70026      415.2        0.9234         0.423      15
  21  -786.83649     418.63        0.5689        -0.123      14
  22  -786.83322    419.025         0.606         0.032      13
  23  -786.87349    418.001        0.2603        -0.074      13
  24  -786.81276    418.606        0.5137        -0.095      13
  25  -786.87224    417.795        0.3169          0.33      14
  26  -786.88362    417.844        0.2388         0.011      13
  27  -786.89554    418.596        0.1648        -0.073      12
  28  -786.88967    417.346        0.3137         0.103      12
  29   -786.8868      417.2        0.3188         0.291      13
  30  -786.90021    417.691        0.1983        -0.054      14
  31  -786.90202    417.666        0.1449          0.13      14
  32  -786.90577    417.829        0.0797         0.073      15
  33  -786.90634    417.913        0.0517        -0.003      14
  34  -786.90709    417.762        0.0299         0.047      14
  35  -787.04688    417.762        0.1405        -0.115       9
  36  -786.95394    426.159        0.4096        -1.552      12
  37  -786.95262     419.91        0.7405        -0.116      11
  38  -787.04186    417.121        0.4247         0.457      12
  39  -786.97324    415.272        0.6766         0.724      11
  40  -787.00755    417.678        0.7646        -0.046      12
  41  -787.01395    418.569         0.352        -0.024      11
  42  -787.01771     419.51        0.5308        -0.372      14
  43  -787.05915    416.715        0.2303         0.324      13
  44  -787.01899    417.037        0.5053         0.169      11
  45  -787.04092    418.405        0.3866        -0.246      13
  46  -787.05625    418.434        0.4192        -0.182      13
  47  -786.84264    416.715        0.2081         0.497       8
  48  -786.71655    408.427        0.5287         2.631      13
  49  -786.83674    416.782        0.3746         0.405      12
  50  -786.80537    418.567        0.5972        -0.158      13
  51  -786.80387    417.897        0.4185        -0.104      13
  52  -786.85851    417.374        0.4006        -0.008      11
  53  -786.62025    416.378        0.8668         0.318      11
  54  -786.76546    422.533         0.765        -0.772      13
  55  -786.76621    417.244        0.7334         0.895      11
  56  -786.87725    417.157        0.4958         0.051      13
  57  -786.85967    421.473         0.651        -0.585      14
  58  -786.88887    416.985        0.2929         0.313      11
  59  -786.88516    418.178        0.3872         0.038      12
  60  -786.89273    419.345        0.2639        -0.246      14
  61  -786.88288    416.027        0.3367         0.226      11
  62  -786.90024    418.192        0.1535          0.03      14
  63  -786.89746    416.273        0.1606          0.44      12
  64  -786.90595    417.886        0.0717        -0.022      19
  65  -786.90657    417.627        0.0402         0.108      15
  66  -786.90712    417.734        0.0178         0.078      15
  67  -787.04932    417.735        0.1085        -0.058       9
  68  -786.95846    426.131        0.3997        -1.504      12
  69  -786.97752    419.948        0.6279        -0.164      13
  70  -787.04535    416.756        0.4608         0.463      11
  71  -786.99989    415.849        0.5323          0.18      14
  72  -786.99199    416.508        0.5598         0.301      13
  73  -787.05042    420.147        0.3259        -0.429      13
  74  -787.03082    416.602         0.418         0.385      11
  75  -786.99309    414.517        0.6131         0.771      11
  76  -786.96247    415.049        0.4753         0.792      14
  77  -786.97435    418.406        0.7227         0.012      12
  78  -787.05176    416.505        0.2592         0.225      12
  79  -787.04911    415.534        0.3821         0.356      13
  80  -787.02863    419.717        0.5282        -0.162      13
  81  -787.04409    418.786        0.5967        -0.207      13
  82  -787.05635    416.899        0.2696         0.169      13
  83  -787.07348    418.015        0.1517        -0.082      13
  84  -787.06963    417.289         0.122         0.138      14
  85  -787.07878    417.252        0.0465         0.068      12
  86  -787.07876    417.093        0.0499         0.105      14
  87  -787.07952    417.407        0.0109         0.057      15

VASP's OSZICAR for S9, on the final 4×4×2 k-mesh:
       N       E                     dE             d eps       ncg     rms          rms(c)
DAV:   1    -0.787188919466E+03   -0.78719E+03   -0.64891E+00 12430   0.162E+01    0.182E+01
DAV:   2    -0.787069568533E+03    0.11935E+00   -0.62887E-01 13920   0.562E+00    0.618E+00
DAV:   3    -0.787077835619E+03   -0.82671E-02   -0.90702E-02 14660   0.177E+00    0.216E+00
DAV:   4    -0.787079103104E+03   -0.12675E-02   -0.10008E-02 13760   0.874E-01    0.439E-01
DAV:   5    -0.787079416837E+03   -0.31373E-03   -0.13912E-03 13630   0.224E-01    0.286E-01
DAV:   6    -0.787079508601E+03   -0.91764E-04   -0.23320E-04 13240   0.974E-02    0.104E-01
DAV:   7    -0.787079514999E+03   -0.63982E-05   -0.65118E-05  9940   0.534E-02
   1 F= -.78707951E+03 E0= -.78707951E+03  d E =-.793430E-22

S10, as DFT relaxed it:
P-1; a 6.035, b 6.333, c 11.787, α 96.6, β 101.2, γ 90.9
Po 2i 0.853 0.902 0.240
Po 2i 0.289 0.755 0.069
Po 2i 0.781 0.574 0.584
Pt 2i 0.067 0.329 0.153
Pt 2i 0.567 0.334 0.159
Pt 1b 0.000 0.000 0.500
Pt 1f 0.500 0.000 0.500
O 2i 0.090 0.647 0.190
O 2i 0.043 0.010 0.123
O 2i 0.210 0.056 0.393
O 2i 0.720 0.612 0.950
O 2i 0.574 0.649 0.187
O 2i 0.558 0.015 0.133
O 2i 0.054 0.320 0.543
O 2i 0.140 0.726 0.735
O 2i 0.543 0.310 0.490
Po has 5 O at 2.12–2.40 Å; Pt has 4 O at 1.98–2.04 Å.

The relaxation of S10 on the coarser k-mesh, printed by the script:
step   energy/eV  volume/Å³  force/(eV/Å)  pressure/GPa  cycles
   1  -786.18411    451.903        0.3922        -0.738      10
   2  -786.18744    442.903        0.5054         0.623      14
   3  -786.25571    440.205         1.279         1.322      13
   4  -786.33051    435.931         0.679         1.867      13
   5  -786.39239    439.289        0.5796         1.081      13
   6  -786.36572    442.443        1.2815         0.376      12
   7  -786.33115     437.74        1.2764         0.663      12
   8  -786.43062    446.669        0.9189        -0.605      12
   9   -786.4373    445.159        0.7359        -0.302      12
  10  -786.46454      442.4        0.3799         0.184      13
  11  -786.24856    439.549        0.9559         0.471      13
  12  -786.48309    443.561        0.3264        -0.174      13
  13  -786.49858    443.468        0.3857        -0.167      12
  14  -786.48736    442.654        0.5571         0.214      13
  15  -786.51193    441.843        0.3123         0.104      13
  16  -786.52064    442.471        0.4063        -0.152      12
  17  -786.50581    443.246        0.7692        -0.012      12
  18   -786.5664    442.498        0.2861        -0.123      12
  19  -786.59396    442.471        0.2654         -0.41      12
  20  -786.59905    440.024         0.463          0.22      14
  21  -786.60313    440.042        0.3646         0.321      14
  22  -786.60584    441.201        0.2973        -0.213      15
  23  -786.60594    441.411        0.2451        -0.071      12
  24   -786.6097    440.717        0.1863         0.155      12
  25  -786.61348    440.738        0.1073         0.078      12
  26  -786.61389    441.259        0.1228         -0.05      12
  27  -786.61226    441.445        0.1034        -0.003      14
  28  -786.61517    440.928        0.1104         0.058      12
  29  -786.61565    441.098        0.1078          0.04      14
  30  -786.61629     441.09        0.0302         0.028      14
  31  -786.76525     441.09        0.1101        -0.187       8
  32  -786.70798    432.318        0.3346         1.312      13
  33  -786.76777    439.516        0.3148        -0.044      12
  34  -786.71688    443.607        0.5957        -0.139      14
  35  -786.73734    440.925        0.6368         -0.17      11
  36  -786.57765    439.157        1.0249         1.059      12
  37  -786.51888    441.083         1.304         0.822      12
  38  -786.58977    443.992        0.7956        -0.395      14
  39  -786.75578    440.437        0.4072         0.225      12
  40  -786.77109    441.099        0.2427        -0.308      11
  41  -786.77555    438.286        0.2681          0.39      12
  42  -786.78263    439.258           0.2        -0.062      14
  43  -786.79626     439.21        0.0963         0.094      12
  44  -786.79344    439.178         0.252         0.025      12
  45  -786.79576     438.67        0.2357         0.061      13
  46  -786.79696    439.345        0.2374        -0.089      14
  47  -786.79935    438.206        0.0807         0.139      14
  48  -786.80061    438.671        0.0689         0.034      14
  49  -786.56733    438.671        0.1198         0.289      10
  50  -786.51554    447.485        0.3234        -0.806      12
  51  -786.57209    438.699        0.2933         0.136      13
  52  -786.43152    435.584        1.0268          0.15      11
  53  -786.51587    441.111        0.5831        -0.316      11
  54  -786.49706    437.649        0.6219         0.155      11
  55  -786.46706    442.556        0.8487         0.001      11
  56  -786.55617    438.744        0.5607        -0.092      13
  57  -786.59193    440.452        0.2193        -0.159      11
  58  -786.59533    439.824        0.3061        -0.051      11
  59  -786.58364    438.771        0.4036         0.531      11
  60  -786.56091    440.323        0.5127        -0.297      11
  61  -786.60059    440.384        0.2107         0.039      11
  62   -786.6069    440.617        0.2175          0.04      12
  63  -786.60114    439.623        0.1901         0.134      11
  64  -786.61424    440.667        0.0969        -0.046      12
  65  -786.61327    440.892        0.0978        -0.021      14
  66  -786.61398     440.16        0.1124         0.179      14
  67  -786.61574    441.087         0.058        -0.057      14
  68  -786.61566    440.624        0.0702         0.044      15
  69  -786.61575    440.492        0.0564          0.07      15
  70  -786.61663    440.888        0.0223             0      15
  71  -786.76545    440.888        0.0933        -0.196       9
  72  -786.70642    432.121        0.3381         1.331      12
  73   -786.7703    439.461        0.2265        -0.074      12
  74  -786.71245    443.365        0.5989        -0.104      14
  75  -786.72786    439.665        0.6649         0.015      11
  76  -786.40515    440.481        1.4107         1.061      14
  77   -786.6569    440.181        1.0213         0.578      11
  78  -786.69713     443.04        0.7204        -0.353      15
  79  -786.74774    439.617        0.3296         0.413      12
  80  -786.77839     441.22        0.2687        -0.263      12
  81  -786.77848    437.491        0.2547         0.557      12
  82  -786.77852    439.356        0.3431        -0.141      13
  83  -786.78853    439.484        0.2996         0.017      12
  84  -786.77761    440.313        0.4865        -0.348      14
  85   -786.7918      437.8        0.1179          0.19      13
  86  -786.79587      439.2        0.1786        -0.008      12
  87  -786.79883     438.82        0.0912         0.062      14
  88  -786.80044    438.642        0.0984         0.047      14
  89   -786.8014    438.605        0.0396         0.042      14

VASP's OSZICAR for S10, on the final 4×4×2 k-mesh:
       N       E                     dE             d eps       ncg     rms          rms(c)
DAV:   1    -0.786877498403E+03   -0.78688E+03   -0.66983E+00 12190   0.163E+01    0.174E+01
DAV:   2    -0.786793794288E+03    0.83704E-01   -0.64136E-01 13340   0.551E+00    0.656E+00
DAV:   3    -0.786800048589E+03   -0.62543E-02   -0.10911E-01 14790   0.221E+00    0.177E+00
DAV:   4    -0.786801224684E+03   -0.11761E-02   -0.16634E-02 14160   0.100E+00    0.460E-01
DAV:   5    -0.786801558565E+03   -0.33388E-03   -0.18106E-03 14610   0.256E-01    0.329E-01
DAV:   6    -0.786801660938E+03   -0.10237E-03   -0.24798E-04 14110   0.124E-01    0.140E-01
DAV:   7    -0.786801665671E+03   -0.47325E-05   -0.14843E-04 12220   0.809E-02    0.303E-02
DAV:   8    -0.786801666383E+03   -0.71192E-06   -0.11500E-05  5720   0.311E-02
   1 F= -.78680167E+03 E0= -.78680167E+03  d E =-.116312E-10

S12, as DFT relaxed it:
P21; a 5.256, b 4.226, c 6.333, α 90.0, β 93.8, γ 90.0
Po 2a 0.276 0.230 0.362
Pt 2a 0.248 0.804 0.004
O 2a 0.328 0.627 0.558
O 2a 0.993 0.062 0.827
O 2a 0.504 0.026 0.834
Po has 4 O at 2.10–2.27 Å; Pt has 4 O at 1.99–2.01 Å.

The relaxation of S12 on the coarser k-mesh, printed by the script:
step   energy/eV  volume/Å³  force/(eV/Å)  pressure/GPa  cycles
   1  -262.64188    140.847        0.2849        -1.191       9
   2  -262.63101    143.664        0.2863        -1.507      16
   3  -262.65442    138.747        0.2771         1.117      12
   4   -262.6641    140.067        0.0949         0.044      13
   5  -262.66145    140.965        0.1852        -0.511      13
   6  -262.66521    140.302        0.1056        -0.104      13
   7   -262.6659    140.364        0.0788          0.02      14
   8  -262.66659    140.366        0.0215        -0.002      14
   9  -262.66691    140.345        0.0152        -0.003      15

VASP's OSZICAR for S12, on the final 6×5×4 k-mesh:
       N       E                     dE             d eps       ncg     rms          rms(c)
DAV:   1    -0.262709209172E+03   -0.26271E+03   -0.25037E+00  9366   0.163E+01    0.109E+01
DAV:   2    -0.262660059376E+03    0.49150E-01   -0.26692E-01 10144   0.528E+00    0.361E+00
DAV:   3    -0.262662254995E+03   -0.21956E-02   -0.32174E-02 10206   0.183E+00    0.121E+00
DAV:   4    -0.262662696339E+03   -0.44134E-03   -0.40116E-03 10280   0.724E-01    0.290E-01
DAV:   5    -0.262662840941E+03   -0.14460E-03   -0.54001E-04  9606   0.204E-01    0.205E-01
DAV:   6    -0.262662863789E+03   -0.22848E-04   -0.90603E-05 11216   0.958E-02    0.788E-02
DAV:   7    -0.262662875310E+03   -0.11520E-04   -0.28842E-05  8080   0.530E-02    0.175E-02
DAV:   8    -0.262662873388E+03    0.19214E-05   -0.23736E-06  4576   0.219E-02
   1 F= -.26266287E+03 E0= -.26266287E+03  d E =-.177072E-97

S16, as DFT relaxed it:
P21; a 5.256, b 4.226, c 6.335, α 90.0, β 93.8, γ 90.0
Po 2a 0.776 0.730 0.861
Pt 2a 0.748 0.304 0.504
O 2a 0.828 0.128 0.058
O 2a 0.493 0.562 0.327
O 2a 0.004 0.526 0.334
Po has 4 O at 2.10–2.27 Å; Pt has 4 O at 1.99–2.01 Å.

The relaxation of S16 on the coarser k-mesh, printed by the script:
step   energy/eV  volume/Å³  force/(eV/Å)  pressure/GPa  cycles
   1  -262.64135    141.255        0.2993        -1.236       9
   2  -262.62662    144.078        0.3159         -1.58      16
   3  -262.59684    139.282        0.6933         1.309      11
   4  -262.50024    136.773        1.2649         3.338      11
   5  -262.65776    139.864        0.2189          0.06      12
   6  -262.64265    140.906        0.4012         0.068      11
   7  -262.66416    140.075        0.1417         0.122      10
   8  -262.66443    140.717        0.1817         -0.15      13
   9   -262.6661    140.487        0.0485        -0.073      14
  10   -262.6667    140.221        0.0451         0.068      14
  11  -262.66684    140.403        0.0108         -0.09      15

VASP's OSZICAR for S16, on the final 6×5×4 k-mesh:
       N       E                     dE             d eps       ncg     rms          rms(c)
DAV:   1    -0.262707935541E+03   -0.26271E+03   -0.24745E+00 13188   0.162E+01    0.109E+01
DAV:   2    -0.262660074527E+03    0.47861E-01   -0.26042E-01 14288   0.530E+00    0.356E+00
DAV:   3    -0.262662306173E+03   -0.22316E-02   -0.31688E-02 14429   0.181E+00    0.118E+00
DAV:   4    -0.262662764991E+03   -0.45882E-03   -0.39000E-03 14360   0.720E-01    0.290E-01
DAV:   5    -0.262662911062E+03   -0.14607E-03   -0.52142E-04 13441   0.201E-01    0.202E-01
DAV:   6    -0.262662935567E+03   -0.24505E-04   -0.90964E-05 15688   0.956E-02    0.773E-02
DAV:   7    -0.262662946876E+03   -0.11309E-04   -0.28389E-05 11280   0.526E-02    0.163E-02
DAV:   8    -0.262662945165E+03    0.17112E-05   -0.23962E-06  6440   0.222E-02
   1 F= -.26266295E+03 E0= -.26266295E+03  d E =-.100007E-62

S17, as DFT relaxed it:
Pnma; a 5.878, b 6.854, c 6.592, α 90.0, β 90.0, γ 90.0
Po 4c 0.943 0.750 0.973
Pt 4b 0.500 0.000 0.000
O 4c 0.324 0.750 0.936
O 8d 0.995 0.966 0.200
Po has 5 O at 2.13–2.29 Å; Pt has 4 O at 1.99–2.04 Å.

The relaxation of S17 on the coarser k-mesh, printed by the script:
step   energy/eV  volume/Å³  force/(eV/Å)  pressure/GPa  cycles
   1  -524.18021    288.004        0.3779        -1.644       8
   2  -524.21351    283.508        0.5959        -0.923      13
   3  -524.05431     278.77        1.2097         2.385      12
   4  -524.25946    280.987        0.5941        -0.077      15
   5  -524.24401    280.164         0.503         0.751      13
   6   -524.2986    279.092        0.3718         0.306      12
   7  -524.29801    277.119        0.3708         0.515      11
   8  -524.28726    277.916        0.5684          0.06      12
   9  -524.31456     278.02        0.4832        -0.208      14
  10  -524.29831    277.465         0.522        -0.816      11
  11  -524.33418    275.963        0.5154        -0.284      14
  12  -524.36448    273.336        0.2692         0.075      11
  13  -524.38766     271.04        0.3816         0.074      11
  14  -524.41939    268.871        0.5202        -0.152      12
  15  -524.45174    266.563        0.6961        -0.152      11
  16  -524.49522    264.513        0.8618        -0.335      13
  17  -524.53947    262.235        1.0015        -0.079      13
  18   -524.5531    261.331        1.1393         0.039      13
  19  -524.58721    266.443        0.9211        -1.367      13
  20  -524.48281    265.666        1.4338        -2.183      11
  21  -524.62691    262.974        1.0445        -1.264      11
  22  -524.64548    261.212        1.0763        -0.311      12
  23  -524.66205    261.552        0.9576         0.027      11
  24  -524.73036    264.067        1.0116        -0.942      13
  25  -524.71457    265.796        1.1375        -1.489      14
  26  -524.72741    264.217        0.8857        -0.561      13
  27  -524.78097     262.63        0.8823         -0.55      12
  28  -524.85922    264.234        0.7064        -0.589      12
  29  -524.88694    264.048        0.5607        -0.233      11
  30  -524.89664     264.74        0.6081        -0.275      12
  31  -524.91081    263.577        0.4784        -0.183      11
  32  -524.88129    264.993         0.592        -0.229      12
  33  -524.94118    264.998        0.3811         -0.14      11
  34  -524.96263    264.998        0.2401        -0.025      12
  35   -524.9581    264.742        0.3278        -0.121      13
  36  -524.96967    264.752        0.2543        -0.062      12
  37  -524.97098    264.786        0.2374          0.03      13
  38  -524.97445     265.08        0.1288         0.011      12
  39  -524.97659    264.913        0.1663        -0.044      13
  40  -524.97784    264.935        0.1679         0.018      14
  41  -524.97959    264.892        0.1095         0.112      14
  42  -524.93655    264.892        0.1195         0.186       8
  43  -524.89309    270.222        0.3284        -1.075      12
  44  -524.93392    265.478        0.2292          0.22      11
  45  -524.94054    265.764        0.0777         -0.03      12
  46  -524.93828    265.416        0.1134         0.132      11
  47  -524.94136    265.576        0.0572         0.077      13
  48  -524.94033    265.055        0.0759         0.296      14
  49   -524.9419    265.634        0.0449         0.028      13
  50  -524.94166    265.339        0.0239         0.207      14
  51  -524.94213    265.594        0.0209         0.049      15
  52  -524.94202    265.529        0.0233         0.159      15
  53  -524.94215    265.574        0.0027         0.088      17

VASP's OSZICAR for S17, on the final 4×4×4 k-mesh:
       N       E                     dE             d eps       ncg     rms          rms(c)
DAV:   1    -0.525007681006E+03   -0.52501E+03   -0.46733E+00 11760   0.157E+01    0.146E+01
DAV:   2    -0.524935889741E+03    0.71791E-01   -0.37902E-01 14416   0.530E+00    0.363E+00
DAV:   3    -0.524940212448E+03   -0.43227E-02   -0.45442E-02 14384   0.132E+00    0.163E+00
DAV:   4    -0.524941937749E+03   -0.17253E-02   -0.56862E-03 14264   0.811E-01    0.270E-01
DAV:   5    -0.524942126433E+03   -0.18868E-03   -0.62199E-04 14520   0.207E-01    0.271E-01
DAV:   6    -0.524942150746E+03   -0.24313E-04   -0.10496E-04 11816   0.904E-02    0.155E-01
DAV:   7    -0.524942152117E+03   -0.13709E-05   -0.17033E-05  7504   0.426E-02
   1 F= -.52494215E+03 E0= -.52494215E+03  d E =-.885457E-05

S25, as DFT relaxed it:
P-1; a 3.882, b 5.673, c 6.583, α 103.2, β 93.8, γ 96.9
Po 2i 0.147 0.427 0.741
Pt 1a 0.000 0.000 0.000
Pt 1f 0.500 0.000 0.500
O 2i 0.201 0.354 0.102
O 2i 0.225 0.688 0.530
O 2i 0.754 0.140 0.787
Po has 5 O at 2.11–2.50 Å; Pt has 4 O at 2.01 Å.

The relaxation of S25 on the coarser k-mesh, printed by the script:
step   energy/eV  volume/Å³  force/(eV/Å)  pressure/GPa  cycles
   1  -262.54295    143.738        0.2734         -1.47       8
   2  -262.54091    140.873        0.4909         -0.06      12
   3  -262.54846    139.093        0.4752         0.892      11
   4  -262.55898    138.358        0.4804         1.517      12
   5  -262.58799    140.236        0.3132        -0.688      12
   6  -262.54623    139.998        0.5614        -0.532      10
   7  -262.44509    140.717        0.9175         1.424      11
   8  -262.57511    139.496        0.6142         0.418      11
   9  -262.61135    139.571        0.1865         0.051      12
  10   -262.6131    139.547        0.1923         0.071      11
  11  -262.61801    139.505        0.0615         0.073      11
  12  -262.61803    139.431        0.0637         0.002      12
  13   -262.6186    139.476        0.0326         0.053      13
  14  -262.61858    139.462        0.0349          0.11      15
  15  -262.61873    139.485        0.0062         0.041      13

VASP's OSZICAR for S25, on the final 6×4×4 k-mesh:
       N       E                     dE             d eps       ncg     rms          rms(c)
DAV:   1    -0.262648646618E+03   -0.26265E+03   -0.23035E+00 10243   0.159E+01    0.107E+01
DAV:   2    -0.262618358212E+03    0.30288E-01   -0.19836E-01 11712   0.500E+00    0.298E+00
DAV:   3    -0.262620796476E+03   -0.24383E-02   -0.27588E-02 12217   0.130E+00    0.118E+00
DAV:   4    -0.262621568938E+03   -0.77246E-03   -0.29498E-03 12752   0.676E-01    0.204E-01
DAV:   5    -0.262621642235E+03   -0.73297E-04   -0.22672E-04 12878   0.149E-01    0.151E-01
DAV:   6    -0.262621672807E+03   -0.30572E-04   -0.51526E-05 10960   0.641E-02    0.656E-02
DAV:   7    -0.262621676092E+03   -0.32855E-05   -0.11238E-05  7912   0.299E-02    0.244E-02
DAV:   8    -0.262621676854E+03   -0.76150E-06   -0.19283E-06  4704   0.207E-02
   1 F= -.26262168E+03 E0= -.26262168E+03  d E =-.111259E-32

S27, as DFT relaxed it:
P-1; a 6.453, b 7.274, c 7.302, α 60.6, β 69.8, γ 69.3
Po 2i 0.274 0.244 0.513
Po 2i 0.357 0.760 0.033
Pt 2i 0.167 0.494 0.765
Pt 2i 0.167 0.995 0.263
O 2i 0.694 0.802 0.034
O 2i 0.967 0.213 0.444
O 2i 0.445 0.554 0.771
O 2i 0.114 0.001 0.794
O 2i 0.885 0.448 0.748
O 2i 0.419 0.025 0.344
Po has 5 or 6 O at 2.16–2.60 Å; Pt has 4 or 5 O at 1.99–2.31 Å.

The relaxation of S27 on the coarser k-mesh, printed by the script:
step   energy/eV  volume/Å³  force/(eV/Å)  pressure/GPa  cycles
   1  -524.98698    276.045        0.3601        -1.709       9
   2  -524.94497    270.533        0.6613         0.372      12
   3  -524.97156    272.125        0.8343         1.102      11
   4  -524.98844    273.809        1.0342         0.148      12
   5  -525.01857    271.064         0.918          0.86      11
   6   -524.8193    267.041        1.4411         3.719      12
   7   -524.9597    273.068        1.0257          0.44      13
   8  -524.90195    271.797        1.3116         0.588      14
   9  -524.85392    271.197        1.6377         0.969      13
  10  -525.05374    274.367        1.0467        -0.821      12
  11  -524.97157    274.098        1.1584        -0.291      13
  12  -525.00638    268.711        0.9277         2.309      13
  13  -525.10155    271.586        0.6132         0.319      13
  14   -525.0476    271.684        0.9196         0.945      13
  15  -524.99489    271.863         0.996         0.223      11
  16  -525.12781    272.639        0.4952         0.238      12
  17  -524.96926    270.956        1.4763         1.023      12
  18  -525.05188    273.148        0.9969        -0.468      12
  19  -525.14451    271.673        0.5143         0.432      13
  20  -525.12008    271.884        0.6306         0.423      12
  21  -525.13883    273.362        0.5894        -0.441      12
  22   -525.1688    272.258        0.2797         0.466      11
  23  -525.17379    272.669        0.1302        -0.169      14
  24  -525.17568    272.203        0.1108         0.279      14
  25  -525.17877    272.283        0.0627           0.3      13
  26  -525.18019    272.492        0.0483         0.185      15
  27  -525.18085    272.626        0.0427         0.119      16
  28  -525.18155    272.706        0.0342          0.09      15
  29  -525.18193    272.771        0.0203         0.125      16
  30  -525.18209    272.834        0.0209         0.131      15
  31  -525.18219    272.897          0.01         0.229      15
  32   -525.1818    273.326        0.0385        -0.306      17
  33   -525.1822    272.998        0.0094         0.034      16

VASP's OSZICAR for S27, on the final 4×4×4 k-mesh:
       N       E                     dE             d eps       ncg     rms          rms(c)
DAV:   1    -0.525236776968E+03   -0.52524E+03   -0.47402E+00 15024   0.159E+01    0.134E+01
DAV:   2    -0.525176494764E+03    0.60282E-01   -0.32677E-01 17264   0.490E+00    0.351E+00
DAV:   3    -0.525180198884E+03   -0.37041E-02   -0.39165E-02 16736   0.123E+00    0.137E+00
DAV:   4    -0.525181637398E+03   -0.14385E-02   -0.48189E-03 17080   0.717E-01    0.282E-01
DAV:   5    -0.525181855859E+03   -0.21846E-03   -0.66071E-04 16680   0.182E-01    0.321E-01
DAV:   6    -0.525181881904E+03   -0.26045E-04   -0.11960E-04 14768   0.802E-02    0.175E-01
DAV:   7    -0.525181896140E+03   -0.14236E-04   -0.38480E-05 11000   0.453E-02    0.396E-02
DAV:   8    -0.525181896718E+03   -0.57762E-06   -0.76445E-06  6280   0.388E-02
   1 F= -.52518190E+03 E0= -.52518190E+03  d E =-.600143E-91

S29, as DFT relaxed it:
P21/m; a 3.743, b 6.751, c 5.365, α 90.0, β 90.6, γ 90.0
Po 2e 0.685 0.250 0.476
Pt 2b 0.500 0.000 0.000
O 4f 0.740 0.554 0.673
O 2e 0.644 0.750 0.185
Po has 5 O at 2.21–2.32 Å; Pt has 4 O at 2.01–2.03 Å.

The relaxation of S29 on the coarser k-mesh, printed by the script:
step   energy/eV  volume/Å³  force/(eV/Å)  pressure/GPa  cycles
   1  -787.47538    416.111         0.299        -1.389       9
   2  -787.51791    408.482        0.6535        -0.353      12
   3  -787.58685    400.336        0.3571         0.763      12
   4  -787.54713     399.63        0.8007         0.776      11
   5  -787.63282     398.95        0.6887         0.821      12
   6  -787.60036    401.116        1.0201        -0.538      13
   7   -787.4918    400.058        1.8598         -0.41      11
   8  -787.52191     401.65        0.9927        -0.873      12
   9  -787.64878    397.376        0.9048         0.378      11
  10  -787.56776     398.74        1.1628         0.162      13
  11  -787.38891    400.228        2.1448        -0.134      12
  12  -787.60219    399.459        1.0382        -0.423      12
  13  -787.43429    398.975        1.9373        -0.422      12
  14  -787.71197    396.441        0.6763         0.366      14
  15  -787.67918    396.879        1.4871         0.784      13
  16  -787.77814     399.17        0.7599        -0.277      14
  17  -787.82947    398.102        0.6562         0.523      13
  18  -787.83852    402.717        1.0714        -0.478      12
  19   -787.8576    402.642        0.8292         0.661      13
  20  -787.83709    402.539        0.9818         1.093      13
  21  -787.87129    403.485        1.1779         0.288      12
  22  -787.88531    403.713          0.64        -0.404      13
  23  -787.81809    407.397        0.9017        -0.207      14
  24  -787.82351    406.126        1.0673         0.685      13
  25  -787.87223    407.104        0.7648         0.259      13
  26   -787.9259    406.195        0.9142        -0.093      14
  27  -787.76891    408.367        1.1934         0.402      13
  28  -787.96694    405.887        0.3912        -0.068      13
  29  -788.00759    405.966        0.3106        -0.141      13
  30  -788.00268    406.599        0.4131         0.163      12
  31  -788.01488    407.051        0.3355        -0.083      13
  32  -788.02197    406.768        0.2213         0.154      13
  33  -788.03224    406.616        0.1332        -0.068      11
  34   -788.0305    406.786        0.1254         0.005      14
  35  -788.03382    406.941        0.0848         0.005      14
  36   -788.0348    406.922        0.0607         0.019      14
  37  -788.03556    406.905        0.0374        -0.047      18
  38  -262.71295    135.635        0.1103         0.036       8
  39  -262.70343    132.926        0.1191         1.239      12
  40  -262.70005    135.847        0.4358        -0.472      12
  41  -262.70974    135.581        0.2705        -0.165      11
  42  -262.71139    135.416        0.2372         0.241      12
  43  -262.70678    135.532        0.1832         0.113      12
  44  -262.71181     135.69        0.1127        -0.157      13
  45  -262.71119    135.336        0.1829         0.132      11
  46  -262.71142    135.474        0.1064        -0.147      12
  47   -262.7143    135.624        0.0838         0.132      13
  48  -262.71566    135.424        0.0351        -0.064      12
  49  -262.71597    135.532        0.0075         0.047      13

VASP's OSZICAR for S29, on the final 6×5×4 k-mesh:
       N       E                     dE             d eps       ncg     rms          rms(c)
DAV:   1    -0.262767984826E+03   -0.26277E+03   -0.25292E+00 13030   0.160E+01    0.107E+01
DAV:   2    -0.262711350616E+03    0.56634E-01   -0.24519E-01 14016   0.526E+00    0.350E+00
DAV:   3    -0.262714845416E+03   -0.34948E-02   -0.33565E-02 14574   0.155E+00    0.103E+00
DAV:   4    -0.262715454675E+03   -0.60926E-03   -0.31891E-03 15256   0.757E-01    0.236E-01
DAV:   5    -0.262715560384E+03   -0.10571E-03   -0.28932E-04 13371   0.161E-01    0.150E-01
DAV:   6    -0.262715611013E+03   -0.50629E-04   -0.10314E-04 14176   0.750E-02    0.530E-02
DAV:   7    -0.262715617014E+03   -0.60012E-05   -0.14325E-05  9672   0.475E-02    0.182E-02
DAV:   8    -0.262715617667E+03   -0.65274E-06   -0.21812E-06  5552   0.243E-02
   1 F= -.26271562E+03 E0= -.26271562E+03  d E =-.805063E-98

PtO2, as DFT relaxed it:
Pnnm; a 4.492, b 4.520, c 3.142, α 90.0, β 90.0, γ 90.0
Pt 2a 0.000 0.000 0.000
O 4g 0.360 0.260 0.000
Pt has 6 O at 2.00–2.01 Å.

The relaxation of PtO2 on the coarser k-mesh, printed by the script:
step   energy/eV  volume/Å³  force/(eV/Å)  pressure/GPa  cycles
   1   -129.2084     64.443        0.1392        -2.045       7
   2  -129.21588     63.672        0.0656         0.045      10
   3  -129.21808     63.774        0.0182         0.153      10
   4   -129.2181     63.796        0.0024        -0.004      11

VASP's OSZICAR for PtO2, on the final 7×5×5 k-mesh:
       N       E                     dE             d eps       ncg     rms          rms(c)
DAV:   1    -0.129220424531E+03   -0.12922E+03   -0.15346E+00  3928   0.128E+01    0.641E+00
DAV:   2    -0.129216671357E+03    0.37532E-02   -0.71951E-02  5408   0.281E+00    0.134E+00
DAV:   3    -0.129218398755E+03   -0.17274E-02   -0.10100E-02  5376   0.122E+00    0.657E-01
DAV:   4    -0.129218622523E+03   -0.22377E-03   -0.67369E-04  5200   0.297E-01    0.305E-01
DAV:   5    -0.129219013777E+03   -0.39125E-03   -0.73038E-04  3824   0.191E-01    0.114E-01
DAV:   6    -0.129219024353E+03   -0.10576E-04   -0.45137E-05  5192   0.593E-02    0.129E-01
DAV:   7    -0.129219025605E+03   -0.12522E-05   -0.12817E-06  2712   0.104E-02
   1 F= -.12921903E+03 E0= -.12921903E+03  d E =-.184002E-65

PoPt2O4, as DFT relaxed it:
I41/a (origin choice 1); a 5.938, b 5.938, c 9.868, α 90.0, β 90.0, γ 90.0
Po 4a 0.000 0.500 0.250
Pt 8d 0.750 0.000 0.375
O 16f 0.338 0.310 0.304
Po has 8 O at 2.37–2.44 Å; Pt has 4 O at 2.04 Å.

The relaxation of PoPt2O4 on the coarser k-mesh, printed by the script:
step   energy/eV  volume/Å³  force/(eV/Å)  pressure/GPa  cycles
   1  -378.25903    175.921        0.0242         -2.15      28
   2  -378.23351    173.479        0.2271         0.041      13
   3   -378.2664    172.857        0.0896         1.529      11
   4  -378.27549    173.887         0.034         0.158      12
   5  -378.27552    174.109        0.0148        -0.196      12
   6  -378.27572    173.974        0.0004         0.097      13

VASP's OSZICAR for PoPt2O4, on the final 7×7×7 k-mesh:
       N       E                     dE             d eps       ncg     rms          rms(c)
DAV:   1     0.260558263691E+04    0.26056E+04   -0.97956E+04 40550   0.419E+03
DAV:   2     0.108026176167E+03   -0.24976E+04   -0.23655E+04 34929   0.152E+03
DAV:   3    -0.378844299200E+03   -0.48687E+03   -0.46346E+03 30064   0.477E+02
DAV:   4    -0.454001926003E+03   -0.75158E+02   -0.72843E+02 35992   0.222E+02
DAV:   5    -0.462025998179E+03   -0.80241E+01   -0.79061E+01 37952   0.581E+01
DAV:   6    -0.462390783336E+03   -0.36479E+00   -0.36207E+00 35096   0.105E+01    0.134E+02
DAV:   7    -0.375718755548E+03    0.86672E+02   -0.47390E+01 29680   0.422E+01    0.976E+01
DAV:   8    -0.378170979457E+03   -0.24522E+01   -0.19676E+01 37856   0.290E+01    0.680E+01
DAV:   9    -0.378174423441E+03   -0.34440E-02   -0.15771E+00 32600   0.938E+00    0.457E+01
DAV:  10    -0.378077442360E+03    0.96981E-01   -0.18326E+00 34744   0.100E+01    0.899E+00
DAV:  11    -0.378212150756E+03   -0.13471E+00   -0.73645E-01 31992   0.622E+00    0.796E+00
DAV:  12    -0.378250498578E+03   -0.38348E-01   -0.73471E-02 34680   0.207E+00    0.367E+00
DAV:  13    -0.378278904443E+03   -0.28406E-01   -0.35903E-02 35560   0.144E+00    0.276E+00
DAV:  14    -0.378282301345E+03   -0.33969E-02   -0.10058E-02 32208   0.595E-01    0.141E+00
DAV:  15    -0.378284270164E+03   -0.19688E-02   -0.34422E-03 31120   0.423E-01    0.694E-01
DAV:  16    -0.378284446012E+03   -0.17585E-03   -0.91890E-04 32048   0.190E-01    0.424E-01
DAV:  17    -0.378284600035E+03   -0.15402E-03   -0.90214E-04 32272   0.189E-01    0.172E-01
DAV:  18    -0.378284619154E+03   -0.19119E-04   -0.20771E-04 33000   0.104E-01    0.691E-02
DAV:  19    -0.378284622792E+03   -0.36377E-05   -0.57682E-05 29792   0.473E-02    0.670E-02
DAV:  20    -0.378284626205E+03   -0.34134E-05   -0.66784E-06 14669   0.264E-02
   1 F= -.37828463E+03 E0= -.37827457E+03  d E =-.201095E-01  mag=    -0.0112

PoPt2O6, as DFT relaxed it:
P-31m; a 5.281, b 5.281, c 4.607, α 90.0, β 90.0, γ 120.0
Po 1a 0.000 0.000 0.000
Pt 2d 0.333 0.667 0.500
O 6k 0.000 0.644 0.731
Po has 6 O at 2.25 Å; Pt has 6 O at 2.01 Å.

The relaxation of PoPt2O6 on the coarser k-mesh, printed by the script:
step   energy/eV  volume/Å³  force/(eV/Å)  pressure/GPa  cycles
   1  -202.56038     112.99        0.2078        -2.789       9
   2  -202.58111    110.452        0.0917         1.142      11
   3  -202.58504     111.32        0.0201         0.071      10
   4  -202.58553    111.277        0.0085        -0.101      11

VASP's OSZICAR for PoPt2O6, on the final 5×5×5 k-mesh:
       N       E                     dE             d eps       ncg     rms          rms(c)
DAV:   1    -0.202592048056E+03   -0.20259E+03   -0.19741E+00  3072   0.141E+01    0.580E+00
DAV:   2    -0.202583938211E+03    0.81098E-02   -0.84075E-02  3808   0.302E+00    0.163E+00
DAV:   3    -0.202584854297E+03   -0.91609E-03   -0.97105E-03  3760   0.106E+00    0.835E-01
DAV:   4    -0.202585257063E+03   -0.40277E-03   -0.15702E-03  3392   0.294E-01    0.222E-01
DAV:   5    -0.202585465752E+03   -0.20869E-03   -0.56031E-04  3760   0.215E-01    0.163E-01
DAV:   6    -0.202585477941E+03   -0.12189E-04   -0.23561E-05  3584   0.445E-02    0.109E-01
DAV:   7    -0.202585480591E+03   -0.26493E-05   -0.39331E-06  2080   0.244E-02
   1 F= -.20258548E+03 E0= -.20258548E+03  d E =-.227663E-25
